# Excerpts of the DFT runs: Cs16ScGaFeCoH28

Calculated with VASP (r²SCAN+rVV10).

The nominal charges in Cs16ScGaFeCoH28 are Cs +1, Sc +3, Ga +3, Fe +3, Co +3 and H -1.

VASP, the last line of OSZICAR for every state that had DFT:
polymorph F1, state F1-1, 48 atoms: 1 F= -.58280494E+03 E0= -.58280494E+03  d E =-.328656E-28  mag=     1.0000
    E0 / atoms = -582.80494 / 48 = -12.14177 eV
polymorph F2, state F2-1, 48 atoms: 1 F= -.58274700E+03 E0= -.58274700E+03  d E =-.546156E-15  mag=     0.9998
    E0 / atoms = -582.74700 / 48 = -12.14056 eV
polymorph F2, state F2-2, 48 atoms: 1 F= -.58273624E+03 E0= -.58273624E+03  d E =-.180246E-18  mag=     1.0000
    E0 / atoms = -582.73624 / 48 = -12.14034 eV
polymorph F1, state F1-2, 48 atoms: 1 F= -.58273441E+03 E0= -.58273441E+03  d E =-.236624E-37  mag=     0.9992
    E0 / atoms = -582.73441 / 48 = -12.14030 eV
polymorph S57, state S57, 48 atoms: 1 F= -.58263787E+03 E0= -.58263787E+03  d E =-.264083E-26  mag=     1.0003
    E0 / atoms = -582.63787 / 48 = -12.13829 eV
polymorph S47, state S47, 48 atoms: 1 F= -.58262812E+03 E0= -.58262812E+03  d E =-.936838E-20  mag=     0.9999
    E0 / atoms = -582.62812 / 48 = -12.13809 eV
polymorph F3, state F3-1, 48 atoms: 1 F= -.58261497E+03 E0= -.58261497E+03  d E =-.168059E-17  mag=     0.9994
    E0 / atoms = -582.61497 / 48 = -12.13781 eV
polymorph F3, state F3-2, 48 atoms: 1 F= -.58260032E+03 E0= -.58260032E+03  d E =-.218663E-85  mag=     0.9995
    E0 / atoms = -582.60032 / 48 = -12.13751 eV
polymorph S217, state S217, 48 atoms: 1 F= -.58256187E+03 E0= -.58256187E+03  d E =-.651004E-29  mag=     0.9999
    E0 / atoms = -582.56187 / 48 = -12.13671 eV
polymorph S34, state S34, 48 atoms: 1 F= -.58251032E+03 E0= -.58251032E+03  d E =-.563222E-67  mag=     1.0001
    E0 / atoms = -582.51032 / 48 = -12.13563 eV
polymorph S29, state S29, 48 atoms: 1 F= -.58249135E+03 E0= -.58249135E+03  d E =-.805538E-52  mag=     1.0000
    E0 / atoms = -582.49135 / 48 = -12.13524 eV
polymorph S67, state S67, 48 atoms: 1 F= -.58247204E+03 E0= -.58247204E+03  d E =-.126554E-13  mag=     1.0029
    E0 / atoms = -582.47204 / 48 = -12.13483 eV
polymorph S46, state S46, 48 atoms: 1 F= -.58242680E+03 E0= -.58242680E+03  d E =-.129116E-65  mag=     0.9996
    E0 / atoms = -582.42680 / 48 = -12.13389 eV
polymorph S29, state S52, 48 atoms: 1 F= -.58242235E+03 E0= -.58242235E+03  d E =-.543968E-51  mag=     1.0004
    E0 / atoms = -582.42235 / 48 = -12.13380 eV
polymorph F3, state F3-4, 48 atoms: 1 F= -.58239600E+03 E0= -.58239600E+03  d E =-.182873E-64  mag=     1.0000
    E0 / atoms = -582.39600 / 48 = -12.13325 eV
polymorph S199, state S254, 48 atoms: 1 F= -.58232801E+03 E0= -.58232801E+03  d E =-.254932E-25  mag=     1.0000
    E0 / atoms = -582.32801 / 48 = -12.13183 eV
polymorph S508, state S508, 48 atoms: 1 F= -.58229170E+03 E0= -.58229170E+03  d E =-.334940E-79  mag=     1.0001
    E0 / atoms = -582.29170 / 48 = -12.13108 eV
polymorph S558, state S558, 48 atoms: 1 F= -.58214486E+03 E0= -.58214486E+03  d E =-.198196E-79  mag=     3.0000
    E0 / atoms = -582.14486 / 48 = -12.12802 eV
polymorph S583, state S583, 48 atoms: 1 F= -.58214028E+03 E0= -.58214028E+03  d E =-.594579E-76  mag=     2.9997
    E0 / atoms = -582.14028 / 48 = -12.12792 eV
polymorph S733, state S733, 48 atoms: 1 F= -.58199432E+03 E0= -.58199432E+03  d E =-.139637E-10  mag=     2.9998
    E0 / atoms = -581.99432 / 48 = -12.12488 eV
polymorph S1347, state S1347, 48 atoms: 1 F= -.58124229E+03 E0= -.58124229E+03  d E =-.107942E-13  mag=     2.9994
    E0 / atoms = -581.24229 / 48 = -12.10921 eV
polymorph F1, state F1-SQS, 48 atoms: 1 F= -.58010089E+03 E0= -.58010089E+03  d E =-.806426E-20  mag=     5.0003
    E0 / atoms = -580.10089 / 48 = -12.08544 eV

VASP's OSZICAR for state F2-1:
       N       E                     dE             d eps       ncg     rms          rms(c)
DAV:   1     0.227650614033E+04    0.22765E+04   -0.90715E+04 13320   0.111E+03
DAV:   2    -0.216928592529E+03   -0.24934E+04   -0.22810E+04 15525   0.429E+02
DAV:   3    -0.638979934318E+03   -0.42205E+03   -0.41645E+03 17505   0.183E+02
DAV:   4    -0.663786875041E+03   -0.24807E+02   -0.24693E+02 14655   0.452E+01
DAV:   5    -0.665412709127E+03   -0.16258E+01   -0.16226E+01 17205   0.156E+01
DAV:   6    -0.665501104219E+03   -0.88395E-01   -0.88334E-01 12405   0.263E+00    0.518E+01
DAV:   7    -0.594079839601E+03    0.71421E+02   -0.73200E+01 16050   0.832E+01    0.383E+01
DAV:   8    -0.589601110948E+03    0.44787E+01   -0.17755E+01 16290   0.575E+01    0.282E+01
DAV:   9    -0.582595654350E+03    0.70055E+01   -0.13682E+01 16200   0.180E+01    0.152E+01
DAV:  10    -0.582520925625E+03    0.74729E-01   -0.63405E+00 16125   0.144E+01    0.118E+01
DAV:  11    -0.582674504180E+03   -0.15358E+00   -0.68620E-01 17700   0.668E+00    0.856E+00
DAV:  12    -0.582705674208E+03   -0.31170E-01   -0.73962E-01 16005   0.393E+00    0.344E+00
DAV:  13    -0.582779239621E+03   -0.73565E-01   -0.25060E-01 15705   0.288E+00    0.261E+00
DAV:  14    -0.582749311402E+03    0.29928E-01   -0.54125E-02 15135   0.179E+00    0.891E-01
DAV:  15    -0.582747577453E+03    0.17339E-02   -0.27030E-02 14925   0.697E-01    0.726E-01
DAV:  16    -0.582747031201E+03    0.54625E-03   -0.29908E-03 15600   0.195E-01    0.667E-01
DAV:  17    -0.582747166262E+03   -0.13506E-03   -0.11552E-03 13785   0.125E-01    0.434E-01
DAV:  18    -0.582746988077E+03    0.17819E-03   -0.16013E-03 14085   0.215E-01    0.117E-01
DAV:  19    -0.582747056434E+03   -0.68357E-04   -0.86283E-04 14400   0.790E-02    0.840E-02
DAV:  20    -0.582747056205E+03    0.22887E-06   -0.98118E-05 14340   0.475E-02
   1 F= -.58274706E+03 E0= -.58274706E+03  d E =-.966659E-11  mag=     1.0014

VASP's OUTCAR for state F2-1, positions and forces, with the atoms in the order H H H H H H H H H H H H H H H H H H H H H H H H H H H H Sc Fe Co Ga Cs Cs Cs Cs Cs Cs Cs Cs Cs Cs Cs Cs Cs Cs Cs Cs:
 POSITION                                       TOTAL-FORCE (eV/Angst)
 -----------------------------------------------------------------------------------
      4.00510      9.70682      0.62780        -0.002481     -0.022661      0.010795
      2.45629      5.65385      0.70338         0.020615      0.016491      0.014609
      9.56693     11.63398      2.08942        -0.001783     -0.002698     -0.006693
      8.71564      7.42088      4.61213        -0.006913     -0.002005      0.001462
      7.15628     12.34876      6.48980        -0.001941     -0.002420      0.004250
      3.75202      5.03480      9.46380         0.010696     -0.002760     -0.010300
      6.45690      6.55604      0.95663        -0.002743      0.000701     -0.004715
      7.65327      5.06649      4.36580        -0.004791     -0.001802     -0.000938
     11.35409     14.14089      8.90957         0.003339      0.001928      0.008965
     11.93131      6.55312      9.54045        -0.008970      0.015061     -0.013657
     12.83693      8.98477      9.50958        -0.015438     -0.022987     -0.017670
      8.40803      0.38156      0.57979        -0.020672     -0.007493      0.011764
      9.94477      2.76122      4.02867         0.003505     -0.004235     -0.005477
     11.95474     10.89442      6.23993         0.005653     -0.005685      0.002724
      1.52692      3.63771      0.93197        -0.002323     -0.028905      0.014469
      0.74261      1.11800      0.84276         0.017502      0.017886      0.010647
      6.96867      6.57645      6.35377        -0.013950      0.008347      0.008324
      6.22865      9.86987      3.92998        -0.005294     -0.001086     -0.004323
      4.26605      7.08591      7.79457        -0.003351      0.002517      0.014949
      5.14437      9.06428      9.61061         0.022964     -0.023191     -0.017889
      5.81914      6.60401     10.31351        -0.000968     -0.001101      0.005285
      8.73792      9.05855      8.34945        -0.000262      0.000912      0.002959
      9.36034      5.56411      6.26953         0.014967     -0.004767      0.010593
     13.89879     10.92384      9.34457         0.003805      0.023492     -0.019007
     15.29576     15.09601      9.33877        -0.004959      0.004554     -0.014457
     10.26429      5.52532      0.62862        -0.022858      0.016892      0.015306
     11.93619      8.18160      3.82705         0.000367     -0.000046     -0.003120
      4.01523      4.47674      4.01606        -0.004553      0.002605     -0.006228
      4.03792      7.19980      9.76184         0.010377      0.005859      0.012415
     12.27825      5.17437     10.30896         0.019446      0.015656      0.008240
     13.89348      9.76821     10.36174         0.006630     -0.010344     -0.002370
      8.16174      6.15508      5.39902        -0.008822      0.005912     -0.008985
      5.12083      7.14728      3.53092         0.000865     -0.000348     -0.016380
      4.78318      3.94295      1.02877         0.000941     -0.006795     -0.003270
      6.84247     12.26857      9.45185        -0.001866     -0.003137      0.002389
      5.00378      4.19519      6.89496        -0.002613      0.002367      0.003001
     10.84555     11.18152      9.01611        -0.000089     -0.001092      0.002633
     11.48741      7.91377      6.85794         0.006361      0.001755      0.006984
     13.12685     10.81259      3.44587        -0.008911     -0.001086     -0.001469
      8.43945      3.30507      1.59541         0.004083     -0.002800     -0.003134
      2.74739      1.87826      3.36551        -0.000619     -0.000016     -0.001315
      7.06630      9.72980      0.95816        -0.001240      0.004729     -0.003416
      5.92445      9.41964      6.91881        -0.009577      0.001906      0.005661
      8.65216      6.03289      9.29342        -0.002027     -0.000647      0.006231
     13.67995     13.33948      6.91478        -0.004932     -0.001201     -0.000655
      9.24157     10.41411      4.94157        -0.000699     -0.000209     -0.000766
     11.11019      5.40876      3.46794         0.001412      0.002922     -0.008426
     10.96838      8.56772      0.88305         0.012117      0.009029     -0.009992
 -----------------------------------------------------------------------------------
    total drift:                               -0.002432      0.005607      0.007101
